# A shear to the peak of the stress for F1-1: MnSn4HN3

Its self-consistent runs, the preliminary ones and those for corrections included. Energies and band edges depend on the cutoff and k-points, and different programs and functionals share no zero
| Program | Functional | Cutoff (eV) | Cell | Å³/atom | k-points | Energy (eV) | Pressure (GPa) | Largest force (eV/Å) |
| --- | --- | --- | --- | --- | --- | --- | --- | --- |
| Our DFT code | r2scan+rvv10 (spin) | 500 | Mn2Sn8N6H2 | 17.128 | 14 | −58439.71498 | −0.900 | 0.3361 |
| Our DFT code | r2scan+rvv10 (spin) | 500 | Mn2Sn8N6H2 | 17.018 | 45 | −58439.74294 | −0.001 | 0.0043 |
| Our DFT code | r2scan+rvv10 (spin) | 500 | Mn2Sn8N6H2 | 17.018 | 93 | −58439.74360 | 0.003 | 0.0088 |
| Our DFT code | r2scan+rvv10 (spin) | 500 | Mn2Sn8N6H2 | 17.018 | 122 | −58439.74456 | 0.007 | 0.0010 |
| Our DFT code | r2scan+rvv10 (spin) | 500 | Mn2Sn8N6H2 | 17.188 | 122 | −58439.72698 | −0.707 | 0.0009 |
| Our DFT code | r2scan+rvv10 (spin) | 500 | Mn2Sn8N6H2 | 17.188 | 122 | −58439.73754 | −0.562 | 0.0004 |
| Our DFT code | r2scan+rvv10 (spin) | 500 | Mn2Sn8N6H2 | 17.188 | 122 | −58439.73724 | −0.529 | 0.0022 |
| Our DFT code | r2scan+rvv10 (spin) | 500 | Mn2Sn8N6H2 | 17.018 | 122 | −58439.74270 | 0.010 | 0.0008 |
| Our DFT code | r2scan+rvv10 (spin) | 500 | Mn2Sn8N6H2 | 17.018 | 122 | −58439.74091 | 0.042 | 0.0007 |
| Our DFT code | r2scan+rvv10 (spin) | 500 | Mn2Sn8N6H2 | 17.026 | 122 | −58439.74498 | −0.002 | 0.0017 |
| Our DFT code | r2scan+rvv10 (spin) | 500 | Mn2Sn8N6H2 | 17.025 | 122 | −58439.74498 | 0.005 | 0.0020 |
| Our DFT code | r2scan+rvv10 (spin) | 500 | Mn2Sn8N6H2 | 17.026 | 122 | −58439.74498 | −0.000 | 0.0021 |
| Our DFT code | r2scan+rvv10 (spin) | 500 | Mn2Sn8N6H2 | 17.026 | 122 | −58439.74498 | −0.001 | 0.0019 |
| Our DFT code | r2scan+rvv10 (spin) | 500 | Mn2Sn8N6H2 | 17.052 | 122 | −58439.69235 | 0.020 | 0.0008 |
| Our DFT code | r2scan+rvv10 (spin) | 500 | Mn2Sn8N6H2 | 17.060 | 122 | −58439.69478 | −0.058 | 0.0009 |
| Our DFT code | r2scan+rvv10 (spin) | 500 | Mn2Sn8N6H2 | 17.044 | 122 | −58439.69491 | −0.007 | 0.0017 |
| Our DFT code | r2scan+rvv10 (spin) | 500 | Mn2Sn8N6H2 | 17.040 | 122 | −58439.69496 | 0.007 | 0.0009 |
| Our DFT code | r2scan+rvv10 (spin) | 500 | Mn2Sn8N6H2 | 17.040 | 122 | −58439.69498 | 0.004 | 0.0012 |
| Our DFT code | r2scan+rvv10 (spin) | 500 | Mn2Sn8N6H2 | 17.058 | 122 | −58439.55080 | 0.079 | 0.0014 |
| Our DFT code | r2scan+rvv10 (spin) | 500 | Mn2Sn8N6H2 | 17.082 | 122 | −58439.55512 | 0.053 | 0.0012 |
| Our DFT code | r2scan+rvv10 (spin) | 500 | Mn2Sn8N6H2 | 17.103 | 122 | −58439.55571 | 0.022 | 0.0013 |
| Our DFT code | r2scan+rvv10 (spin) | 500 | Mn2Sn8N6H2 | 17.109 | 122 | −58439.55573 | 0.004 | 0.0019 |
| Our DFT code | r2scan+rvv10 (spin) | 500 | Mn2Sn8N6H2 | 17.176 | 122 | −58439.39255 | 0.197 | 0.0014 |
| Our DFT code | r2scan+rvv10 (spin) | 500 | Mn2Sn8N6H2 | 17.226 | 122 | −58439.39472 | 0.034 | 0.0011 |
| Our DFT code | r2scan+rvv10 (spin) | 500 | Mn2Sn8N6H2 | 17.238 | 122 | −58439.39470 | −0.000 | 0.0008 |
| Our DFT code | r2scan+rvv10 (spin) | 500 | Mn2Sn8N6H2 | 17.367 | 122 | −58439.22524 | −0.108 | 0.0010 |
| Our DFT code | r2scan+rvv10 (spin) | 500 | Mn2Sn8N6H2 | 17.317 | 122 | −58439.23303 | 0.019 | 0.0013 |
| Our DFT code | r2scan+rvv10 (spin) | 500 | Mn2Sn8N6H2 | 17.320 | 122 | −58439.23382 | 0.006 | 0.0017 |
| Our DFT code | r2scan+rvv10 (spin) | 500 | Mn2Sn8N6H2 | 17.174 | 122 | −58439.47579 | −0.004 | 0.0009 |
| Our DFT code | r2scan+rvv10 (spin) | 500 | Mn2Sn8N6H2 | 17.175 | 122 | −58439.47568 | 0.001 | 0.0017 |
| Our DFT code | r2scan+rvv10 (spin) | 500 | Mn2Sn8N6H2 | 17.279 | 122 | −58439.31280 | 0.032 | 0.0009 |
| Our DFT code | r2scan+rvv10 (spin) | 500 | Mn2Sn8N6H2 | 17.290 | 122 | −58439.31284 | −0.001 | 0.0017 |
